# Thermal conductivity of the lattice: PtPb3Cl10, polymorph S12

The nominal charges in PtPb3Cl10 are Pt +4, Pb +2 and Cl -1.

Thermal conductivity of the lattice of polymorph S12, from three-phonon and isotope scattering in the learned potential (phono3py, relaxation times, with the terms between branches)
| T (K) | Mean over directions (W/(m K)) | Share from coherence between branches |
| --- | --- | --- |
| 100 | 0.297 | 53% |
| 200 | 0.290 | 74% |
| 300 | 0.289 | 82% |
| 600 | 0.290 | 91% |
| 900 | 0.292 | 94% |

At 300 K, in W/(m K)
| Mean | Error bar | Along a | Along b | Along c | Mean with 30 nm grains |
| --- | --- | --- | --- | --- | --- |
| 0.289 | ±0.014 | 0.292 | 0.317 | 0.246 | 0.285 |

Sources of the error bar of S12, added in quadrature
| Source | Arithmetic | Change (W/(m K)) |
| --- | --- | --- |
| Mesh, carried on to an endless one | (0.289 − 0.283)/(∛(224/75) − 1) | 0.014 |
| Range of the constants | 0.284 − 0.283 | 0.001 |

Diffusivity κ/C and effusivity √(κC) of S12, from the mean conductivity and the harmonic heat capacity
| T (K) | κ (W/(m K)) | C (MJ/(m³ K)) | Diffusivity (mm²/s) | Effusivity (W √s/(m² K)) |
| --- | --- | --- | --- | --- |
| 100 | 0.297 | 1.08 | 0.276 | 570 |
| 300 | 0.289 | 1.49 | 0.194 | 660 |
| 600 | 0.290 | 1.55 | 0.187 | 670 |

The modes of S12 at 300 K, with medians weighted by the heat carried as particles
| Median frequency (THz) | Speed (km/s) | Lifetime (ps) | Mean free path (nm) |
| --- | --- | --- | --- |
| 0.8 | 0.73 | 1.3 | 0.81 |

Anharmonicity of S12
| T (K) | Width ÷ frequency, capped at 100%, mean by heat capacity | Heat capacity in overdamped modes | Anharmonic share of the rms force |
| --- | --- | --- | --- |
| 100 | 4.1% | 0.0% | 19% |
| 300 | 10.8% | 0.0% | 33% |
| 600 | 21.1% | 0.4% | 58% |

Limits and warnings
The bar is the mean's alone, and covers the mesh and the range of the third-order constants, but those constants weren't tested against DFT for S12. It doesn't cover the harmonic supercell's size, four-phonon scattering, the shift of frequencies with temperature or defects, which may matter more.
A screw axis or glide plane pairs bands on the zone's faces. Where the mesh has points there, their heat can be counted as coherence, so that share may be too high and the particle part too low. The total is hardly affected, but the figures for grains and free paths rest on the particle part.
The formula for the coherence counts beating within one layer, chain or molecular unit as flow, even where no force joins that unit to the next. So it can overstate the conductivity across weak bonds, and with it the mean, which the bar doesn't cover.
In S12 the modes' widths at 300 K average 11% of their frequencies, counting none as over 100%, and modes wider than their frequency hold 0.0% of the heat capacity. The theory takes the widths to be small, so the value is far rougher than its bar.
In S12 58% of the rms force at 600 K isn't harmonic, so its values at that temperature and above are rough.
For Pb in S12 50% of the rms force isn't harmonic at 300 K, so that element's motion is rough from there.
No separate long-range electric term is added to the phonons, so the splitting of longitudinal from transverse optical modes is missing at Γ and rough near it.
The values are for a perfect crystal, and assume that the phase survives at each temperature.

Wall time and hardware
The test of anharmonicity, the third-order constants and phono3py's three runs, in the learned potential, for S12 (28 atoms in the cell): 482 s on one H100 and 20 CPU cores, both shared with up to five other calculations.




Further known sources of error: the Lorentzian lines, which overstate the terms between branches.